# A shear to the peak of the stress for S1: Ba3Ta4Ga13

Its self-consistent runs, the preliminary ones and those for corrections included. Energies and band edges depend on the cutoff and k-points, and different programs and functionals share no zero
| Program | Functional | Cutoff (eV) | Cell | Å³/atom | k-points | Energy (eV) | Pressure (GPa) | Largest force (eV/Å) |
| --- | --- | --- | --- | --- | --- | --- | --- | --- |
| Our DFT code | r2scan+rvv10 | 500 | Ba3Ta4Ga13 | 20.936 | 33 | −106917.96432 | −0.005 | 0.0017 |
| Our DFT code | r2scan+rvv10 | 500 | Ba3Ta4Ga13 | 20.936 | 55 | −106917.97296 | −0.014 | 0.0309 |
| Our DFT code | r2scan+rvv10 | 500 | Ba3Ta4Ga13 | 20.936 | 53 | −106917.95761 | −0.012 | 0.0015 |
| Our DFT code | r2scan+rvv10 | 500 | Ba3Ta4Ga13 | 21.146 | 53 | −106917.94176 | −0.638 | 0.0013 |
| Our DFT code | r2scan+rvv10 | 500 | Ba3Ta4Ga13 | 21.146 | 53 | −106917.93780 | −0.810 | 0.0013 |
| Our DFT code | r2scan+rvv10 | 500 | Ba3Ta4Ga13 | 21.146 | 53 | −106917.94525 | −0.617 | 0.0018 |
| Our DFT code | r2scan+rvv10 | 500 | Ba3Ta4Ga13 | 20.929 | 53 | −106917.95870 | 0.001 | 0.0020 |
| Our DFT code | r2scan+rvv10 | 500 | Ba3Ta4Ga13 | 20.929 | 53 | −106917.95865 | 0.002 | 0.0015 |
| Our DFT code | r2scan+rvv10 | 500 | Ba3Ta4Ga13 | 20.909 | 53 | −106917.86664 | 0.314 | 0.0019 |
| Our DFT code | r2scan+rvv10 | 500 | Ba3Ta4Ga13 | 21.068 | 53 | −106917.86945 | −0.119 | 0.0004 |
| Our DFT code | r2scan+rvv10 | 500 | Ba3Ta4Ga13 | 21.023 | 53 | −106917.87090 | −0.004 | 0.0013 |
| Our DFT code | r2scan+rvv10 | 500 | Ba3Ta4Ga13 | 21.020 | 53 | −106917.87098 | 0.001 | 0.0015 |
| Our DFT code | r2scan+rvv10 | 500 | Ba3Ta4Ga13 | 21.141 | 53 | −106917.71270 | 0.581 | 0.0018 |
| Our DFT code | r2scan+rvv10 | 500 | Ba3Ta4Ga13 | 21.312 | 53 | −106917.73153 | 0.152 | 0.0005 |
| Our DFT code | r2scan+rvv10 | 500 | Ba3Ta4Ga13 | 21.373 | 53 | −106917.73269 | 0.003 | 0.0011 |
| Our DFT code | r2scan+rvv10 | 500 | Ba3Ta4Ga13 | 21.373 | 53 | −106917.73269 | −0.001 | 0.0005 |
